# Molecular dynamics: survival, melting and thermal motion: La4Pr3Mo4O24, polymorph F3

The nominal charges in La4Pr3Mo4O24 are La +3, Pr +4, Mo +6 and O -2.

Heating polymorph F3 (ordering F3-1, which with any orderings that it stands in for has 62% of the weight at 300 K) at 20 K/ps and zero pressure in the learned potential (420 atoms, classical nuclei, and no surface, so a crystal superheats); ± is the standard error over runs, or half the step between readings if larger
run   mean order stays under 0.25 (K)  all atoms flow (K)  run ended (K)
1     2280                             2320                2480, flowing
2     2160                             2200                2400, flowing
3     2280                             2360                2520, flowing
mean  2240 ± 40                        2293 ± 48

The melt less the crystal, both at 1640 K; ± is from five blocks of 8 ps in all, doubled for their correlation, and leaves out slower swings of the melt, which may not have settled in so short a run
enthalpy, the heat of melting (meV/atom)  75 ± 14
change of volume (Å³/atom)                1.70 ± 0.15

A slab of the crystal beside its melt, which began as a third of the box, 40 ps at each temperature after 4 ps of settling; the rise is between the run's first and last 6 ps, so it misses what melted sooner and can be small where the slab has gone; ± is from the enthalpy's scatter, allowing for its correlation; only growth shows that a run is below the melting point, since a slab can stand this long above it
T (K)  enthalpy's rise (% of the heat of melting)  slab's atoms still in place, steadiest element (%)  melt on the lattice (%)
1300   -17 ± 6                                     100                                                 6 to 11
1460   -17 ± 8                                     100                                                 6 to 6
1620   -4 ± 9                                      93                                                  5 to 6
1790   3 ± 8                                       81                                                  4 to 5
1950   41 ± 11                                     15                                                  5 to 5
2110   54 ± 10                                     6                                                   7 to 4

Fixed temperatures, 50 ps each; ± is from five blocks; the enthalpy is from the crystal at rest; order is 1 at rest, and falls to 0 in a liquid but also where whole layers slide or groups turn; moves are over the last 40 ps, after settling; relaxed is the last frame at 0 K against the start
T set (K)  found (K)  enthalpy (meV/atom)  V (Å³/atom)     mean order  elements' order  atoms beyond 2 Å, 6 Å (%)  relaxed (meV/atom)
300        303        78.7 ± 0.4           13.929 ± 0.005  0.97        0.96 to 0.99     0, 0                       -1.0
675        667        177.7 ± 0.9          14.298 ± 0.016  0.83        0.79 to 0.95     0, 0                       -0.2
1050       1053       284.6 ± 2.5          14.541 ± 0.033  0.73        0.66 to 0.93     6, 0                       -7.0
1425       1454       412.4 ± 2.1          14.985 ± 0.035  0.63        0.53 to 0.91     25, 0                      1.9
1800       1798       545.0 ± 1.5          15.570 ± 0.053  0.49        0.37 to 0.84     49, 7                      32.2

Straight lines through the runs set at 300 and 675 K, against the temperatures found
volume expansion (10⁻⁶/K)  72 ± 3
heat capacity (k/atom)     3.16 ± 0.03

Motion with no defects put in: the thermal factor B at 300 K, which is 8π² times an atom's variance along one direction, among those that kept to one site; and the moves from start to end of 40 ps at 1800 K; D is an upper limit where under two atoms went 6 Å
element  B (Å²)       atoms in B  atoms beyond 2 Å  beyond 6 Å  D (cm²/s)
O        0.90 ± 0.02  288         204 of 288        29          6.46e-6 ± 4.05e-7
Mo       0.46 ± 0.01  48          0 of 48           0           not resolved
La       0.50 ± 0.01  48          0 of 48           0           not resolved
Pr       0.46 ± 0.01  36          0 of 36           0           not resolved

Configurations for which the potential warned that its answers are less reliable, which the errors here leave out
in                              share (%)
the heating                     94
the runs beside the melt        93
the runs at fixed temperatures  100

Heating polymorph F3 (ordering F3-2, which with any orderings that it stands in for has 37% of the weight at 300 K) at 20 K/ps and zero pressure in the learned potential (420 atoms, classical nuclei, and no surface, so a crystal superheats); ± is the standard error over runs, or half the step between readings if larger
run   mean order stays under 0.25 (K)  all atoms flow (K)
mean  2280 ± 40                        2320 ± 23

The melt less the crystal, both at 1640 K; ± is from five blocks of 8 ps in all, doubled for their correlation, and leaves out slower swings of the melt, which may not have settled in so short a run
enthalpy, the heat of melting (meV/atom)  78 ± 11
change of volume (Å³/atom)                1.52 ± 0.12

A slab of the crystal beside its melt, which began as a third of the box, 40 ps at each temperature after 4 ps of settling; the rise is between the run's first and last 6 ps, so it misses what melted sooner and can be small where the slab has gone; ± is from the enthalpy's scatter, allowing for its correlation; only growth shows that a run is below the melting point, since a slab can stand this long above it
T (K)  enthalpy's rise (% of the heat of melting)  slab's atoms still in place, steadiest element (%)  melt on the lattice (%)
1300   -24 ± 8                                     98                                                  7 to 10
1460   -9 ± 9                                      94                                                  5 to 5
1620   -3 ± 8                                      99                                                  7 to 8
1790   7 ± 8                                       76                                                  5 to 3
1950   45 ± 10                                     10                                                  5 to 4
2110   20 ± 12                                     4                                                   5 to 5

Fixed temperatures, 50 ps each; ± is from five blocks; the enthalpy is from the crystal at rest; order is 1 at rest, and falls to 0 in a liquid but also where whole layers slide or groups turn; moves are over the last 40 ps, after settling; relaxed is the last frame at 0 K against the start
T set (K)  found (K)  enthalpy (meV/atom)  V (Å³/atom)     mean order  elements' order  atoms beyond 2 Å, 6 Å (%)  relaxed (meV/atom)
300        299        77.6 ± 0.6           13.921 ± 0.007  0.98        0.97 to 0.99     0, 0                       -1.0
650        656        175.1 ± 1.1          14.163 ± 0.015  0.94        0.92 to 0.97     0, 0                       -1.0
975        979        264.2 ± 1.6          14.490 ± 0.016  0.72        0.64 to 0.94     4, 0                       -3.7
1300       1309       363.6 ± 3.2          14.846 ± 0.032  0.64        0.53 to 0.92     16, 0                      1.1
1650       1659       486.6 ± 1.9          15.348 ± 0.020  0.56        0.44 to 0.87     39, 3                      15.3

Straight lines through the runs set at 300, 650, 975 and 1300 K, against the temperatures found
volume expansion (10⁻⁶/K)  64 ± 4
heat capacity (k/atom)     3.28 ± 0.05

Configurations for which the potential warned that its answers are less reliable, which the errors here leave out
in                              share (%)
the heating                     94
the runs beside the melt        90
the runs at fixed temperatures  98

Over these orderings, weighted by their shares; ± is their spread and their mean error, in quadrature
volume at 300 K (Å³ per atom)  13.926 ± 0.007
volume's expansion (10⁻⁶/K)    69 ± 5
heat capacity (k per atom)     3.20 ± 0.07

Wall time and hardware
Molecular dynamics (heating, beside the melt, fixed temperatures) in the learned potential, 420 to 1260 atoms, 460778 configurations: 3159 s on one NVIDIA H100 shared with up to 1 other run
Molecular dynamics (heating, beside the melt, fixed temperatures) in the learned potential, 420 to 1260 atoms, 462778 configurations: 2737 s on one NVIDIA H100 shared with up to 1 other run
